# HSE06 under pressure for S80: Ce3Tl2Zn2O9

Its self-consistent runs, the preliminary ones and those for corrections included. Energies and band edges depend on the program, functional, cutoff and k-points. A gap that is reported also takes in k-points off these meshes. Any trial strains, which set the cells' shapes, are among them. This build of our DFT code has its own zero of energy, so its totals and levels can't be compared with an earlier build's, and its gaps can differ too
| Program | Functional | Cutoff (eV) | Cell | Å³/atom | k-points | Energy (eV) | Band edges on its mesh (eV) | Pressure (GPa) | Largest force (eV/Å) |
| --- | --- | --- | --- | --- | --- | --- | --- | --- | --- |
| Our DFT code | r2scan+rvv10 | 500 | Tl4Ce6Zn4O18 | 14.388 | 25 | −204.72696 | −4.4701 −3.4645 | −0.436 | 0.0009 |
| Our DFT code | r2scan+rvv10 | 500 | Tl4Ce6Zn4O18 | 14.533 | 25 | −204.69421 | −4.4828 −3.4905 | −1.388 | 0.0010 |
| Our DFT code | r2scan+rvv10 | 500 | Tl4Ce6Zn4O18 | 14.533 | 25 | −204.68567 | −4.5156 −3.5111 | −1.711 | 0.0005 |
| Our DFT code | r2scan+rvv10 | 500 | Tl4Ce6Zn4O18 | 14.533 | 25 | −204.68279 | −4.4977 −3.5109 | −1.783 | 0.0020 |
| Our DFT code | r2scan+rvv10 | 500 | Tl4Ce6Zn4O18 | 14.388 | 25 | −204.71472 | −4.4789 −3.4711 | −0.537 | 0.0006 |
| Our DFT code | r2scan+rvv10 | 500 | Tl4Ce6Zn4O18 | 14.103 | 25 | −204.68075 | −4.4172 −3.3916 | 2.052 | 0.0004 |
| Our DFT code | r2scan+rvv10 | 500 | Tl4Ce6Zn4O18 | 14.679 | 25 | −204.63901 | −4.5152 −3.5354 | −2.598 | 0.0007 |
| Our DFT code | hse06 | 500 | Tl4Ce6Zn4O18 | 14.388 | 6 | −262.49437 | −4.9825 −2.6946 |  |  |
| Our DFT code | r2scan+rvv10 | 500 | Tl4Ce6Zn4O18 | 14.103 | 13 | −204.68066 | −4.3702 −3.3916 |  |  |
| Our DFT code | r2scan+rvv10 | 500 | Tl4Ce6Zn4O18 | 14.388 | 13 | −204.72687 | −4.4239 −3.4645 |  |  |
| Our DFT code | r2scan+rvv10 | 500 | Tl4Ce6Zn4O18 | 14.679 | 20 | −204.63900 | −4.5501 −3.5354 |  |  |
| Our DFT code | hse06 | 500 | Tl4Ce6Zn4O18 | 14.103 | 6 | −262.43031 | −4.9274 −2.6038 |  |  |
| Our DFT code | hse06 | 500 | Tl4Ce6Zn4O18 | 14.388 | 6 | −262.50084 | −4.9974 −2.6828 |  |  |
| Our DFT code | hse06 | 500 | Tl4Ce6Zn4O18 | 14.679 | 6 | −262.44076 | −5.0606 −2.7601 |  |  |
